# A comparison of methods: La2GaCu10Si5Sb6

La2GaCu10Si5Sb6 is treated as an alloy, with no charges.

VASP's OUTCAR for polymorph F1, relaxed in r2SCAN+D3(BJ)
  FREE ENERGIE OF THE ION-ELECTRON SYSTEM (eV)
  ---------------------------------------------------
  free  energy   TOTEN  =      -387.26439371 eV
  energy  without entropy=     -387.23001634  energy(sigma->0) =     -387.24720503
 Edisp (eV)   -5.62882
  in kB      -5.20699    -3.75781    -5.72650     0.00000    -0.00000    -0.30223
  external pressure =       -4.90 kB  Pullay stress =        0.00 kB
 VOLUME and BASIS-vectors are now :
 -----------------------------------------------------------------------------
  energy-cutoff  :      600.00
  volume of cell :      430.42
      direct lattice vectors                 reciprocal lattice vectors
    -0.000000000 -4.114796272 -0.000000000    -0.086990070 -0.243025398 -0.007085660
    -5.747881195  2.057398136  0.001212284    -0.173980141  0.000000000 -0.014171321
     1.482373947 -0.000000000-18.198983335    -0.000011589  0.000000000 -0.054949068
  length of vectors
     4.114796272  6.105000146 18.259255926     0.258222429  0.174556340  0.054949070

VASP's OUTCAR for polymorph F1, relaxed in r2SCAN+D4
  FREE ENERGIE OF THE ION-ELECTRON SYSTEM (eV)
  ---------------------------------------------------
  free  energy   TOTEN  =      -385.71843779 eV
  energy  without entropy=     -385.68350356  energy(sigma->0) =     -385.70097068
  Edisp (eV):   -4.03866
  in kB      -6.98665    -5.42923    -7.66176     0.00000    -0.00000    -0.35571
  external pressure =       -6.69 kB  Pullay stress =        0.00 kB
 VOLUME and BASIS-vectors are now :
 -----------------------------------------------------------------------------
  energy-cutoff  :      600.00
  volume of cell :      434.67
      direct lattice vectors                 reciprocal lattice vectors
    -0.000000000 -4.125435088 -0.000000000    -0.086663421 -0.242398675 -0.007044068
    -5.769454117  2.062717544  0.000089235    -0.173326841  0.000000000 -0.014088137
     1.484367531 -0.000000000-18.262225747    -0.000000847  0.000000000 -0.054757907
  length of vectors
     4.125435088  6.127104086 18.322451697     0.257521427  0.173898446  0.054757907

VASP's OUTCAR for polymorph F1, relaxed in r2SCAN+rVV10
  FREE ENERGIE OF THE ION-ELECTRON SYSTEM (eV)
  ---------------------------------------------------
  free  energy   TOTEN  =      -375.01069197 eV
  energy  without entropy=     -374.97511394  energy(sigma->0) =     -374.99290296
  in kB      -8.10421    -6.39105    -8.66393     0.00000    -0.00000    -0.52671
  external pressure =       -7.72 kB  Pullay stress =        0.00 kB
 VOLUME and BASIS-vectors are now :
 -----------------------------------------------------------------------------
  energy-cutoff  :      600.00
  volume of cell :      436.54
      direct lattice vectors                 reciprocal lattice vectors
    -0.000000000 -4.131690180 -0.000000000    -0.086541651 -0.242031700 -0.007027863
    -5.777537294  2.065845090 -0.000339351    -0.173083302  0.000000000 -0.014055726
     1.485089846 -0.000000000-18.287512053     0.000003212  0.000000000 -0.054681863
  length of vectors
     4.131690180  6.135768349 18.347713452     0.257134580  0.173653082  0.054681863

VASP's OUTCAR for polymorph F1-2, relaxed in r2SCAN+D3(BJ)
  FREE ENERGIE OF THE ION-ELECTRON SYSTEM (eV)
  ---------------------------------------------------
  free  energy   TOTEN  =      -774.39864498 eV
  energy  without entropy=     -774.32643789  energy(sigma->0) =     -774.36254144
 Edisp (eV)  -11.25187
  in kB      -4.92597    -6.04106    -5.62417    -0.01324     0.10064    -0.04654
  external pressure =       -5.53 kB  Pullay stress =        0.00 kB
 VOLUME and BASIS-vectors are now :
 -----------------------------------------------------------------------------
  energy-cutoff  :      600.00
  volume of cell :      862.91
      direct lattice vectors                 reciprocal lattice vectors
     6.105424598 -0.003175235  0.002677398     0.163813738  0.059050636  0.013101079
    -2.806044278  7.784538605 -0.001019400     0.000065321  0.128483759  0.003419260
    -1.278278486 -0.482593465 18.158583457    -0.000024150 -0.000001494  0.055068635
  length of vectors
     6.105426011  8.274836967 18.209916131     0.174624043  0.128529264  0.055068641

VASP's OUTCAR for polymorph F1-2, relaxed in r2SCAN+D4
  FREE ENERGIE OF THE ION-ELECTRON SYSTEM (eV)
  ---------------------------------------------------
  free  energy   TOTEN  =      -771.31168120 eV
  energy  without entropy=     -771.23826076  energy(sigma->0) =     -771.27497098
  Edisp (eV):   -8.10148
  in kB      -4.59961    -4.59359    -4.37318    -0.33693     0.08841    -0.05405
  external pressure =       -4.52 kB  Pullay stress =        0.00 kB
 VOLUME and BASIS-vectors are now :
 -----------------------------------------------------------------------------
  energy-cutoff  :      600.00
  volume of cell :      869.17
      direct lattice vectors                 reciprocal lattice vectors
     6.121691802 -0.001868409  0.004101412     0.163362788  0.058900899  0.013022435
    -2.811851431  7.798913031 -0.000852243     0.000036864  0.128236659  0.003396694
    -1.277586186 -0.481881775 18.206526513    -0.000036799 -0.000007266  0.054922584
  length of vectors
     6.121693461  8.290328924 18.257657138     0.174144481  0.128281642  0.054922597

VASP's OUTCAR for polymorph F1-2, relaxed in r2SCAN+rVV10
  FREE ENERGIE OF THE ION-ELECTRON SYSTEM (eV)
  ---------------------------------------------------
  free  energy   TOTEN  =      -749.85364242 eV
  energy  without entropy=     -749.77916345  energy(sigma->0) =     -749.81640294
  in kB      -6.32585    -3.08060    -4.78607    -0.37875     0.17844     0.51598
  external pressure =       -4.73 kB  Pullay stress =        0.00 kB
 VOLUME and BASIS-vectors are now :
 -----------------------------------------------------------------------------
  energy-cutoff  :      600.00
  volume of cell :      871.31
      direct lattice vectors                 reciprocal lattice vectors
     6.140267402 -0.014276344  0.004500968     0.162985681  0.058513731  0.013263183
    -2.799887763  7.799170414 -0.001277571     0.000295850  0.128325536  0.003426250
    -1.308288957 -0.483145549 18.208526334    -0.000040268 -0.000005460  0.054916288
  length of vectors
     6.140285648  8.286521119 18.261858637     0.173678153  0.128371609  0.054916303

VASP's OUTCAR for polymorph S19, relaxed in r2SCAN+D3(BJ)
  FREE ENERGIE OF THE ION-ELECTRON SYSTEM (eV)
  ---------------------------------------------------
  free  energy   TOTEN  =      -387.03039885 eV
  energy  without entropy=     -386.99648475  energy(sigma->0) =     -387.01344180
 Edisp (eV)   -5.63375
  in kB      -2.85671    -6.18734    -5.85051     0.00000     0.00000     0.05163
  external pressure =       -4.96 kB  Pullay stress =        0.00 kB
 VOLUME and BASIS-vectors are now :
 -----------------------------------------------------------------------------
  energy-cutoff  :      600.00
  volume of cell :      431.88
      direct lattice vectors                 reciprocal lattice vectors
     0.000000000 -4.128505646  0.000000000    -0.086402473 -0.242218392 -0.005985501
    -5.786755891  2.064252823 -0.001667154    -0.172804947 -0.000000000 -0.011971002
     1.252265610  0.000000000-18.076823417     0.000015937 -0.000000000 -0.055318350
  length of vectors
     4.128505646  6.143914569 18.120146633     0.257237173  0.173219094  0.055318352

VASP's OUTCAR for polymorph S19, relaxed in r2SCAN+D4
  FREE ENERGIE OF THE ION-ELECTRON SYSTEM (eV)
  ---------------------------------------------------
  free  energy   TOTEN  =      -385.49347754 eV
  energy  without entropy=     -385.45943840  energy(sigma->0) =     -385.47645797
  Edisp (eV):   -4.05353
  in kB      -2.31087    -5.20210    -5.49457     0.00000    -0.00000     0.19158
  external pressure =       -4.34 kB  Pullay stress =        0.00 kB
 VOLUME and BASIS-vectors are now :
 -----------------------------------------------------------------------------
  energy-cutoff  :      600.00
  volume of cell :      435.77
      direct lattice vectors                 reciprocal lattice vectors
    -0.000000000 -4.136606496 -0.000000000    -0.086063954 -0.241744048 -0.006014500
    -5.809685711  2.068303248  0.000752189    -0.172127908  0.000000000 -0.012029000
     1.267191805 -0.000000000-18.132768721    -0.000007140  0.000000000 -0.055149275
  length of vectors
     4.136606496  6.166873353 18.176993056     0.256677547  0.172547714  0.055149275

VASP's OUTCAR for polymorph S19, relaxed in r2SCAN+rVV10
  FREE ENERGIE OF THE ION-ELECTRON SYSTEM (eV)
  ---------------------------------------------------
  free  energy   TOTEN  =      -374.77195538 eV
  energy  without entropy=     -374.73820232  energy(sigma->0) =     -374.75507885
  in kB      -3.08201    -6.60958    -6.27133     0.00000     0.00000    -0.01978
  external pressure =       -5.32 kB  Pullay stress =        0.00 kB
 VOLUME and BASIS-vectors are now :
 -----------------------------------------------------------------------------
  energy-cutoff  :      600.00
  volume of cell :      437.05
      direct lattice vectors                 reciprocal lattice vectors
     0.000000000 -4.145926000  0.000000000    -0.086064222 -0.241200639 -0.005987823
    -5.809615029  2.072963000 -0.000000000    -0.172128445 -0.000000000 -0.011975645
     1.262440231  0.000000000-18.145316561    -0.000000000 -0.000000000 -0.055110640
  length of vectors
     4.145926000  6.168371129 18.189179982     0.256165284  0.172544538  0.055110640

VASP's OUTCAR for GaSb, relaxed in r2SCAN+D3(BJ)
  FREE ENERGIE OF THE ION-ELECTRON SYSTEM (eV)
  ---------------------------------------------------
  free  energy   TOTEN  =       -37.94926804 eV
  energy  without entropy=      -37.94926804  energy(sigma->0) =      -37.94926804
 Edisp (eV)   -0.31591
  in kB      -3.65495    -3.65495    -3.65495     0.00000     0.00000    -0.00000
  external pressure =       -3.65 kB  Pullay stress =        0.00 kB
 VOLUME and BASIS-vectors are now :
 -----------------------------------------------------------------------------
  energy-cutoff  :      600.00
  volume of cell :       56.82
      direct lattice vectors                 reciprocal lattice vectors
     0.000000000  3.051409519  3.051409519    -0.163858701  0.163858701  0.163858701
     3.051409519 -0.000000000  3.051409519     0.163858701 -0.163858701  0.163858701
     3.051409519  3.051409519 -0.000000000     0.163858701  0.163858701 -0.163858701
  length of vectors
     4.315344726  4.315344726  4.315344726     0.283811595  0.283811595  0.283811595

VASP's OUTCAR for GaSb, relaxed in r2SCAN+D4
  FREE ENERGIE OF THE ION-ELECTRON SYSTEM (eV)
  ---------------------------------------------------
  free  energy   TOTEN  =       -37.91920157 eV
  energy  without entropy=      -37.91920157  energy(sigma->0) =      -37.91920157
  Edisp (eV):   -0.28514
  in kB      -3.65455    -3.65455    -3.65455    -0.00000    -0.00000     0.00000
  external pressure =       -3.65 kB  Pullay stress =        0.00 kB
 VOLUME and BASIS-vectors are now :
 -----------------------------------------------------------------------------
  energy-cutoff  :      600.00
  volume of cell :       56.98
      direct lattice vectors                 reciprocal lattice vectors
     0.000000000  3.054223899  3.054223899    -0.163707710  0.163707710  0.163707710
     3.054223899 -0.000000000  3.054223899     0.163707710 -0.163707710  0.163707710
     3.054223899  3.054223899 -0.000000000     0.163707710  0.163707710 -0.163707710
  length of vectors
     4.319324860  4.319324860  4.319324860     0.283550071  0.283550071  0.283550071

VASP's OUTCAR for GaSb, relaxed in r2SCAN+rVV10
  FREE ENERGIE OF THE ION-ELECTRON SYSTEM (eV)
  ---------------------------------------------------
  free  energy   TOTEN  =       -36.70577943 eV
  energy  without entropy=      -36.70577943  energy(sigma->0) =      -36.70577943
  in kB      -3.63570    -3.63570    -3.63570     0.00000     0.00000     0.00000
  external pressure =       -3.64 kB  Pullay stress =        0.00 kB
 VOLUME and BASIS-vectors are now :
 -----------------------------------------------------------------------------
  energy-cutoff  :      600.00
  volume of cell :       57.01
      direct lattice vectors                 reciprocal lattice vectors
     0.000000000  3.054666411  3.054666411    -0.163683994  0.163683994  0.163683994
     3.054666411  0.000000000  3.054666411     0.163683994 -0.163683994  0.163683994
     3.054666411  3.054666411  0.000000000     0.163683994  0.163683994 -0.163683994
  length of vectors
     4.319950667  4.319950667  4.319950667     0.283508995  0.283508995  0.283508995

VASP's OUTCAR for LaCuSb2, relaxed in r2SCAN+D3(BJ)
  FREE ENERGIE OF THE ION-ELECTRON SYSTEM (eV)
  ---------------------------------------------------
  free  energy   TOTEN  =      -192.20501982 eV
  energy  without entropy=     -192.19306681  energy(sigma->0) =     -192.19904331
 Edisp (eV)   -1.90898
  in kB      -1.66827    -1.66827    -0.40664     0.00000     0.00000     0.00000
  external pressure =       -1.25 kB  Pullay stress =        0.00 kB
 VOLUME and BASIS-vectors are now :
 -----------------------------------------------------------------------------
  energy-cutoff  :      600.00
  volume of cell :      196.94
      direct lattice vectors                 reciprocal lattice vectors
     4.340905403  0.000000000  0.000000000     0.230366688  0.000000000  0.000000000
     0.000000000  4.340905403  0.000000000     0.000000000  0.230366688  0.000000000
     0.000000000  0.000000000 10.451474296     0.000000000  0.000000000  0.095680281
  length of vectors
     4.340905403  4.340905403 10.451474296     0.230366688  0.230366688  0.095680281

VASP's OUTCAR for LaCuSb2, relaxed in r2SCAN+D4
  FREE ENERGIE OF THE ION-ELECTRON SYSTEM (eV)
  ---------------------------------------------------
  free  energy   TOTEN  =      -191.57758086 eV
  energy  without entropy=     -191.56568185  energy(sigma->0) =     -191.57163135
  Edisp (eV):   -1.26875
  in kB      -2.52024    -2.52024    -1.71805     0.00000     0.00000     0.00000
  external pressure =       -2.25 kB  Pullay stress =        0.00 kB
 VOLUME and BASIS-vectors are now :
 -----------------------------------------------------------------------------
  energy-cutoff  :      600.00
  volume of cell :      198.59
      direct lattice vectors                 reciprocal lattice vectors
     4.349288169  0.000000000  0.000000000     0.229922682  0.000000000  0.000000000
     0.000000000  4.349288169  0.000000000     0.000000000  0.229922682  0.000000000
     0.000000000  0.000000000 10.498223193     0.000000000  0.000000000  0.095254214
  length of vectors
     4.349288169  4.349288169 10.498223193     0.229922682  0.229922682  0.095254214

VASP's OUTCAR for LaCuSb2, relaxed in r2SCAN+rVV10
  FREE ENERGIE OF THE ION-ELECTRON SYSTEM (eV)
  ---------------------------------------------------
  free  energy   TOTEN  =      -187.61317069 eV
  energy  without entropy=     -187.60087186  energy(sigma->0) =     -187.60702128
  in kB      -4.71931    -4.71931    -3.22006     0.00000     0.00000     0.00000
  external pressure =       -4.22 kB  Pullay stress =        0.00 kB
 VOLUME and BASIS-vectors are now :
 -----------------------------------------------------------------------------
  energy-cutoff  :      600.00
  volume of cell :      199.05
      direct lattice vectors                 reciprocal lattice vectors
     4.357074871  0.000000000  0.000000000     0.229511778  0.000000000  0.000000000
     0.000000000  4.357074871  0.000000000     0.000000000  0.229511778  0.000000000
     0.000000000  0.000000000 10.485128008     0.000000000  0.000000000  0.095373180
  length of vectors
     4.357074871  4.357074871 10.485128008     0.229511778  0.229511778  0.095373180

VASP's OUTCAR for Si, relaxed in r2SCAN+D3(BJ)
  FREE ENERGIE OF THE ION-ELECTRON SYSTEM (eV)
  ---------------------------------------------------
  free  energy   TOTEN  =       -17.83680719 eV
  energy  without entropy=      -17.83680719  energy(sigma->0) =      -17.83680719
 Edisp (eV)   -0.29626
  in kB      -0.18010    -0.18010    -0.18010     0.00000     0.00000     0.00000
  external pressure =       -0.18 kB  Pullay stress =        0.00 kB
 VOLUME and BASIS-vectors are now :
 -----------------------------------------------------------------------------
  energy-cutoff  :      600.00
  volume of cell :       39.82
      direct lattice vectors                 reciprocal lattice vectors
    -0.000000000  2.710428966  2.710428966    -0.184472645  0.184472645  0.184472645
     2.710428966  0.000000000  2.710428966     0.184472645 -0.184472645  0.184472645
     2.710428966  2.710428966 -0.000000000     0.184472645  0.184472645 -0.184472645
  length of vectors
     3.833125403  3.833125403  3.833125403     0.319515994  0.319515994  0.319515994

VASP's OUTCAR for Si, relaxed in r2SCAN+D4
  FREE ENERGIE OF THE ION-ELECTRON SYSTEM (eV)
  ---------------------------------------------------
  free  energy   TOTEN  =       -17.77984221 eV
  energy  without entropy=      -17.77984221  energy(sigma->0) =      -17.77984221
  Edisp (eV):   -0.23870
  in kB      -0.27798    -0.27798    -0.27798    -0.00000     0.00000    -0.00000
  external pressure =       -0.28 kB  Pullay stress =        0.00 kB
 VOLUME and BASIS-vectors are now :
 -----------------------------------------------------------------------------
  energy-cutoff  :      600.00
  volume of cell :       39.93
      direct lattice vectors                 reciprocal lattice vectors
    -0.000000000  2.712748661  2.712748661    -0.184314901  0.184314901  0.184314901
     2.712748661  0.000000000  2.712748661     0.184314901 -0.184314901  0.184314901
     2.712748661  2.712748661 -0.000000000     0.184314901  0.184314901 -0.184314901
  length of vectors
     3.836405947  3.836405947  3.836405947     0.319242773  0.319242773  0.319242773

VASP's OUTCAR for Si, relaxed in r2SCAN+rVV10
  FREE ENERGIE OF THE ION-ELECTRON SYSTEM (eV)
  ---------------------------------------------------
  free  energy   TOTEN  =       -17.40406165 eV
  energy  without entropy=      -17.40406165  energy(sigma->0) =      -17.40406165
  in kB      -0.66192    -0.66192    -0.66192     0.00000     0.00000     0.00000
  external pressure =       -0.66 kB  Pullay stress =        0.00 kB
 VOLUME and BASIS-vectors are now :
 -----------------------------------------------------------------------------
  energy-cutoff  :      600.00
  volume of cell :       40.08
      direct lattice vectors                 reciprocal lattice vectors
    -0.000000000  2.716323481  2.716323481    -0.184072333  0.184072333  0.184072333
     2.716323481 -0.000000000  2.716323481     0.184072333 -0.184072333  0.184072333
     2.716323481  2.716323481 -0.000000000     0.184072333  0.184072333 -0.184072333
  length of vectors
     3.841461507  3.841461507  3.841461507     0.318822633  0.318822633  0.318822633

VASP's OUTCAR for Cu4Si, relaxed in r2SCAN+D3(BJ)
  FREE ENERGIE OF THE ION-ELECTRON SYSTEM (eV)
  ---------------------------------------------------
  free  energy   TOTEN  =      -216.00083419 eV
  energy  without entropy=     -215.98909874  energy(sigma->0) =     -215.99496646
 Edisp (eV)   -5.56640
  in kB     -13.15601   -13.15601   -13.15601     0.00000     0.00000     0.00000
  external pressure =      -13.16 kB  Pullay stress =        0.00 kB
 VOLUME and BASIS-vectors are now :
 -----------------------------------------------------------------------------
  energy-cutoff  :      600.00
  volume of cell :      227.93
      direct lattice vectors                 reciprocal lattice vectors
     6.108508005  0.000000000  0.000000000     0.163706096  0.000000000  0.000000000
     0.000000000  6.108508005  0.000000000     0.000000000  0.163706096  0.000000000
     0.000000000  0.000000000  6.108508005     0.000000000  0.000000000  0.163706096
  length of vectors
     6.108508005  6.108508005  6.108508005     0.163706096  0.163706096  0.163706096

VASP's OUTCAR for Cu4Si, relaxed in r2SCAN+D4
  FREE ENERGIE OF THE ION-ELECTRON SYSTEM (eV)
  ---------------------------------------------------
  free  energy   TOTEN  =      -214.40794895 eV
  energy  without entropy=     -214.39602824  energy(sigma->0) =     -214.40198860
  Edisp (eV):   -3.93481
  in kB     -13.27605   -13.27605   -13.27605    -0.00000    -0.00000     0.00000
  external pressure =      -13.28 kB  Pullay stress =        0.00 kB
 VOLUME and BASIS-vectors are now :
 -----------------------------------------------------------------------------
  energy-cutoff  :      600.00
  volume of cell :      230.08
      direct lattice vectors                 reciprocal lattice vectors
     6.127637823  0.000000000  0.000000000     0.163195024  0.000000000  0.000000000
     0.000000000  6.127637823  0.000000000     0.000000000  0.163195024  0.000000000
     0.000000000  0.000000000  6.127637823     0.000000000  0.000000000  0.163195024
  length of vectors
     6.127637823  6.127637823  6.127637823     0.163195024  0.163195024  0.163195024

VASP's OUTCAR for Cu4Si, relaxed in r2SCAN+rVV10
  FREE ENERGIE OF THE ION-ELECTRON SYSTEM (eV)
  ---------------------------------------------------
  free  energy   TOTEN  =      -205.38357756 eV
  energy  without entropy=     -205.37158688  energy(sigma->0) =     -205.37758222
  in kB     -12.70289   -12.70289   -12.70289    -0.00000    -0.00000    -0.00000
  external pressure =      -12.70 kB  Pullay stress =        0.00 kB
 VOLUME and BASIS-vectors are now :
 -----------------------------------------------------------------------------
  energy-cutoff  :      600.00
  volume of cell :      230.92
      direct lattice vectors                 reciprocal lattice vectors
     6.135040665 -0.000000000  0.000000000     0.162998105  0.000000000  0.000000000
     0.000000000  6.135040665  0.000000000     0.000000000  0.162998105 -0.000000000
     0.000000000  0.000000000  6.135040665    -0.000000000  0.000000000  0.162998105
  length of vectors
     6.135040665  6.135040665  6.135040665     0.162998105  0.162998105  0.162998105

VASP's OUTCAR for Cu2Sb, relaxed in r2SCAN+D3(BJ)
  FREE ENERGIE OF THE ION-ELECTRON SYSTEM (eV)
  ---------------------------------------------------
  free  energy   TOTEN  =       -96.29884045 eV
  energy  without entropy=      -96.28922449  energy(sigma->0) =      -96.29403247
 Edisp (eV)   -1.61811
  in kB     -15.40894   -15.40894   -16.07807     0.00000     0.00000     0.00000
  external pressure =      -15.63 kB  Pullay stress =        0.00 kB
 VOLUME and BASIS-vectors are now :
 -----------------------------------------------------------------------------
  energy-cutoff  :      600.00
  volume of cell :       94.27
      direct lattice vectors                 reciprocal lattice vectors
     3.965491177  0.000000000  0.000000000     0.252175571  0.000000000  0.000000000
     0.000000000  3.965491177  0.000000000     0.000000000  0.252175571  0.000000000
     0.000000000  0.000000000  5.994845573     0.000000000  0.000000000  0.166809968
  length of vectors
     3.965491177  3.965491177  5.994845573     0.252175571  0.252175571  0.166809968

VASP's OUTCAR for Cu2Sb, relaxed in r2SCAN+D4
  FREE ENERGIE OF THE ION-ELECTRON SYSTEM (eV)
  ---------------------------------------------------
  free  energy   TOTEN  =       -95.84965660 eV
  energy  without entropy=      -95.83931924  energy(sigma->0) =      -95.84448792
  Edisp (eV):   -1.15415
  in kB      -8.02277    -8.02277    -9.09172     0.00000     0.00000     0.00000
  external pressure =       -8.38 kB  Pullay stress =        0.00 kB
 VOLUME and BASIS-vectors are now :
 -----------------------------------------------------------------------------
  energy-cutoff  :      600.00
  volume of cell :       95.38
      direct lattice vectors                 reciprocal lattice vectors
     3.983863779  0.000000000  0.000000000     0.251012599  0.000000000  0.000000000
     0.000000000  3.983863779  0.000000000     0.000000000  0.251012599  0.000000000
     0.000000000  0.000000000  6.009588577     0.000000000  0.000000000  0.166400742
  length of vectors
     3.983863779  3.983863779  6.009588577     0.251012599  0.251012599  0.166400742

VASP's OUTCAR for Cu2Sb, relaxed in r2SCAN+rVV10
  FREE ENERGIE OF THE ION-ELECTRON SYSTEM (eV)
  ---------------------------------------------------
  free  energy   TOTEN  =       -92.70140911 eV
  energy  without entropy=      -92.69100485  energy(sigma->0) =      -92.69620698
  in kB      -7.32162    -7.32162    -9.53862     0.00000    -0.00000     0.00000
  external pressure =       -8.06 kB  Pullay stress =        0.00 kB
 VOLUME and BASIS-vectors are now :
 -----------------------------------------------------------------------------
  energy-cutoff  :      600.00
  volume of cell :       95.55
      direct lattice vectors                 reciprocal lattice vectors
     3.984989967  0.000000000  0.000000000     0.250941661  0.000000000  0.000000000
     0.000000000  3.984989967  0.000000000     0.000000000  0.250941661  0.000000000
     0.000000000  0.000000000  6.016664103     0.000000000  0.000000000  0.166205057
  length of vectors
     3.984989967  3.984989967  6.016664103     0.250941661  0.250941661  0.166205057

VASP's OUTCAR for Cu15Si4, relaxed in r2SCAN+D3(BJ)
  FREE ENERGIE OF THE ION-ELECTRON SYSTEM (eV)
  ---------------------------------------------------
  free  energy   TOTEN  =      -409.38456596 eV
  energy  without entropy=     -409.35070830  energy(sigma->0) =     -409.36763713
 Edisp (eV)  -10.56494
  in kB     -11.00324   -11.00324   -11.00324    -0.00000     0.00000    -0.00000
  external pressure =      -11.00 kB  Pullay stress =        0.00 kB
 VOLUME and BASIS-vectors are now :
 -----------------------------------------------------------------------------
  energy-cutoff  :      600.00
  volume of cell :      433.04
      direct lattice vectors                 reciprocal lattice vectors
    -4.766024944  4.766024944  4.766024944    -0.000000000  0.104909229  0.104909229
     4.766024944 -4.766024944  4.766024944     0.104909229 -0.000000000  0.104909229
     4.766024944  4.766024944 -4.766024944     0.104909229  0.104909229 -0.000000000
  length of vectors
     8.254997353  8.254997353  8.254997353     0.148364054  0.148364054  0.148364054

VASP's OUTCAR for Cu15Si4, relaxed in r2SCAN+D4
  FREE ENERGIE OF THE ION-ELECTRON SYSTEM (eV)
  ---------------------------------------------------
  free  energy   TOTEN  =      -406.37293793 eV
  energy  without entropy=     -406.33883954  energy(sigma->0) =     -406.35588873
  Edisp (eV):   -7.47499
  in kB     -12.05969   -12.05969   -12.05969    -0.00000    -0.00000    -0.00000
  external pressure =      -12.06 kB  Pullay stress =        0.00 kB
 VOLUME and BASIS-vectors are now :
 -----------------------------------------------------------------------------
  energy-cutoff  :      600.00
  volume of cell :      437.16
      direct lattice vectors                 reciprocal lattice vectors
    -4.781086238  4.781086238  4.781086238    -0.000000000  0.104578745  0.104578745
     4.781086238 -4.781086238  4.781086238     0.104578745 -0.000000000  0.104578745
     4.781086238  4.781086238 -4.781086238     0.104578745  0.104578745 -0.000000000
  length of vectors
     8.281084279  8.281084279  8.281084279     0.147896680  0.147896680  0.147896680

VASP's OUTCAR for Cu15Si4, relaxed in r2SCAN+rVV10
  FREE ENERGIE OF THE ION-ELECTRON SYSTEM (eV)
  ---------------------------------------------------
  free  energy   TOTEN  =      -389.35137101 eV
  energy  without entropy=     -389.31711065  energy(sigma->0) =     -389.33424083
  in kB     -13.70149   -13.70149   -13.70149    -0.00000    -0.00000    -0.00000
  external pressure =      -13.70 kB  Pullay stress =        0.00 kB
 VOLUME and BASIS-vectors are now :
 -----------------------------------------------------------------------------
  energy-cutoff  :      600.00
  volume of cell :      439.00
      direct lattice vectors                 reciprocal lattice vectors
    -4.787783877  4.787783877  4.787783877    -0.000000000  0.104432450  0.104432450
     4.787783877 -4.787783877  4.787783877     0.104432450 -0.000000000  0.104432450
     4.787783877  4.787783877 -4.787783877     0.104432450  0.104432450 -0.000000000
  length of vectors
     8.292684931  8.292684931  8.292684931     0.147689787  0.147689787  0.147689787
